# Tests for magnetic moments: Sr2Eu2MnMo12Pb7O36

The nominal charges in Sr2Eu2MnMo12Pb7O36 are Sr +2, Eu +2, Mn +2, Mo +4, Pb +2 and O -2.

Our DFT code, spin-polarised r²SCAN+U with U in eV of Eu 6.85, Mn 4.73, Mo 3.47, polymorph F1 (state F1-1), seeded moments: free atoms (some lines and columns)
Crystal: 60 atoms, lattice volume = 778.902 Å³
Starting moments: Σ|m| = 43 μB on 15 of 60 sites
SCF iter   1: F=-191745.308359 eV  dr2=4.09e2  M=24.400 μB ∫|m|=29.571 μB
SCF iter   2: F=-191999.869864 eV  dr2=1.00e2  M=29.826 μB ∫|m|=34.682 μB
SCF iter  23: F=-191161.830366 eV  dr2=9.11e2  M=9.495 μB ∫|m|=12.885 μB
SCF iter  45: F=-192073.534661 eV  dr2=9.87e-8  M=9.000 μB ∫|m|=23.647 μB
SCF converged after 45 iterations
Magnetization: 9.0000 μB (280.0000 up, 271.0000 down)
Absolute magnetization: 24.9531 μB (∫|ρ↑−ρ↓|, with the PAW one-centre terms)
E sigma→0 (E₀):  -192073.534661 eV

Our DFT code, spin-polarised r²SCAN+U with U in eV of Eu 6.85, Mn 4.73, Mo 3.47, polymorph F1 (state F1-1), seeded moments: nominal charges (some lines and columns)
Crystal: 60 atoms, lattice volume = 778.902 Å³
Starting moments: Σ|m| = 40.85 μB on 15 of 60 sites
SCF iter   1: dr2=4.38e2  M=28.592 μB ∫|m|=31.880 μB
SCF iter   2: dr2=1.35e2  M=30.961 μB ∫|m|=33.875 μB
SCF iter  21: F=-192076.430563 eV  dr2=3.06e-1  M=29.000 μB ∫|m|=35.956 μB
SCF iter  40: F=-192076.669435 eV  dr2=3.97e-6  M=28.999 μB ∫|m|=35.989 μB
SCF converged after 40 iterations
Magnetization: 28.9988 μB (289.9994 up, 261.0006 down)
Absolute magnetization: 36.1055 μB (∫|ρ↑−ρ↓|, with the PAW one-centre terms)
E sigma→0 (E₀):  -192076.662803 eV

Our DFT code, spin-polarised r²SCAN+U with U in eV of Eu 6.85, Mn 4.73, Mo 3.47, polymorph F1 (state F1-1), seeded moments: last state (some lines and columns)
Crystal: 60 atoms, lattice volume = 778.902 Å³
Starting moments: Σ|m| = 26.82 μB on 15 of 60 sites
SCF iter   1: dr2=4.71e2  M=16.885 μB ∫|m|=19.961 μB
SCF iter   2: dr2=1.18e2  M=19.983 μB ∫|m|=24.885 μB
SCF iter  35: F=-192078.563169 eV  dr2=2.29e-5  M=19.000 μB ∫|m|=28.152 μB
SCF iter  69: F=-192078.562374 eV  dr2=6.26e-6  M=19.000 μB ∫|m|=28.228 μB
SCF converged after 69 iterations
Magnetization: 19.0000 μB (285.0000 up, 266.0000 down)
Absolute magnetization: 28.3669 μB (∫|ρ↑−ρ↓|, with the PAW one-centre terms)
E sigma→0 (E₀):  -192078.562175 eV

Our DFT code, spin-polarised r²SCAN+U with U in eV of Eu 8.55, Mn 3.2, Mo 3.42, polymorph F4 (state F4-956), seeded moments: free atoms (some lines and columns)
Crystal: 60 atoms, lattice volume = 755.589 Å³
Starting moments: Σ|m| = 43 μB on 15 of 60 sites
SCF iter   1: F=-191439.595127 eV  dr2=7.75e2  M=28.687 μB ∫|m|=33.655 μB
SCF iter   2: F=-191956.290144 eV  dr2=1.60e2  M=40.858 μB ∫|m|=43.951 μB
SCF iter  30: F=-192087.600252 eV  dr2=9.61e-4  M=43.000 μB ∫|m|=45.009 μB
SCF iter  58: F=-192087.647733 eV  dr2=1.02e-5  M=43.000 μB ∫|m|=44.966 μB
SCF converged after 58 iterations
Magnetization: 43.0000 μB (297.0000 up, 254.0000 down)
Absolute magnetization: 45.0253 μB (∫|ρ↑−ρ↓|, with the PAW one-centre terms)
E sigma→0 (E₀):  -192087.647517 eV

Our DFT code, spin-polarised r²SCAN+U with U in eV of Eu 8.55, Mn 3.2, Mo 3.42, polymorph F4 (state F4-956), seeded moments: nominal charges (some lines and columns)
Crystal: 60 atoms, lattice volume = 755.589 Å³
Starting moments: Σ|m| = 40.85 μB on 15 of 60 sites
SCF iter   1: dr2=6.98e2  M=32.111 μB ∫|m|=35.031 μB
SCF iter   2: dr2=9.40e1  M=43.000 μB ∫|m|=44.032 μB
SCF iter   9: dr2=4.12e-2  M=43.000 μB ∫|m|=43.745 μB
SCF iter  17: F=-192087.647977 eV  dr2=2.08e-6  M=43.000 μB ∫|m|=44.952 μB
SCF converged after 17 iterations
Magnetization: 43.0000 μB (297.0000 up, 254.0000 down)
Absolute magnetization: 45.0098 μB (∫|ρ↑−ρ↓|, with the PAW one-centre terms)
E sigma→0 (E₀):  -192087.647819 eV

Our DFT code, spin-polarised r²SCAN+U with U in eV of Eu 8.55, Mn 3.2, Mo 3.42, polymorph F4 (state F4-956), seeded moments: last state (some lines and columns)
Crystal: 60 atoms, lattice volume = 755.589 Å³
Starting moments: Σ|m| = 41.55 μB on 16 of 60 sites
SCF iter   1: dr2=7.08e2  M=32.471 μB ∫|m|=35.900 μB
SCF iter   2: dr2=1.10e2  M=43.000 μB ∫|m|=45.246 μB
SCF iter   9: dr2=5.41e-2  M=43.000 μB ∫|m|=44.809 μB
SCF iter  17: F=-192087.691939 eV  dr2=1.41e-5  M=43.000 μB ∫|m|=44.865 μB
SCF converged after 17 iterations
Magnetization: 43.0000 μB (297.0000 up, 254.0000 down)
Absolute magnetization: 44.9243 μB (∫|ρ↑−ρ↓|, with the PAW one-centre terms)
E sigma→0 (E₀):  -192087.691931 eV

Our DFT code, spin-polarised r²SCAN+U with U in eV of Eu 6.05, Mn 4.03, Mo 3.56, polymorph F2 (state F2-1), seeded moments: free atoms (some lines and columns)
Crystal: 60 atoms, lattice volume = 831.887 Å³
Starting moments: Σ|m| = 43 μB on 15 of 60 sites
SCF iter   1: F=-191577.561472 eV  dr2=5.89e2  M=21.026 μB ∫|m|=26.808 μB
SCF iter   2: F=-192018.745185 eV  dr2=7.80e1  M=27.594 μB ∫|m|=32.697 μB
SCF iter  22: F=-192075.099361 eV  dr2=9.67e-2  M=6.501 μB ∫|m|=28.800 μB
SCF iter  43: F=-192075.204573 eV  dr2=1.16e-6  M=6.661 μB ∫|m|=28.777 μB
SCF converged after 43 iterations
Magnetization: 6.6607 μB (278.8304 up, 272.1696 down)
Absolute magnetization: 29.0632 μB (∫|ρ↑−ρ↓|, with the PAW one-centre terms)
E sigma→0 (E₀):  -192075.195742 eV

Our DFT code, spin-polarised r²SCAN+U with U in eV of Eu 6.05, Mn 4.03, Mo 3.56, polymorph F2 (state F2-1), seeded moments: nominal charges (some lines and columns)
Crystal: 60 atoms, lattice volume = 831.887 Å³
Starting moments: Σ|m| = 40.85 μB on 15 of 60 sites
SCF iter   1: dr2=5.35e2  M=27.000 μB ∫|m|=29.843 μB
SCF iter   2: dr2=7.26e1  M=35.010 μB ∫|m|=36.799 μB
SCF iter  17: F=-192075.889637 eV  dr2=1.77e-2  M=27.000 μB ∫|m|=34.271 μB
SCF iter  32: F=-192075.905376 eV  dr2=3.96e-6  M=27.000 μB ∫|m|=34.262 μB
SCF converged after 32 iterations
Magnetization: 27.0000 μB (289.0000 up, 262.0000 down)
Absolute magnetization: 34.3876 μB (∫|ρ↑−ρ↓|, with the PAW one-centre terms)
E sigma→0 (E₀):  -192075.904113 eV

Our DFT code, spin-polarised r²SCAN+U with U in eV of Eu 6.05, Mn 4.03, Mo 3.56, polymorph F2 (state F2-1), seeded moments: last state (some lines and columns)
Crystal: 60 atoms, lattice volume = 831.887 Å³
Starting moments: Σ|m| = 27.27 μB on 15 of 60 sites
SCF iter   1: dr2=5.13e2  M=15.011 μB ∫|m|=18.226 μB
SCF iter   2: dr2=6.36e1  M=20.999 μB ∫|m|=24.168 μB
SCF iter  11: F=-192075.055172 eV  dr2=1.56e0  M=19.195 μB ∫|m|=23.068 μB
SCF iter  20: F=-192077.644459 eV  dr2=6.32e-6  M=19.000 μB ∫|m|=29.468 μB
SCF converged after 20 iterations
Magnetization: 19.0000 μB (285.0000 up, 266.0000 down)
Absolute magnetization: 29.6094 μB (∫|ρ↑−ρ↓|, with the PAW one-centre terms)
E sigma→0 (E₀):  -192077.631578 eV

Our DFT code, spin-polarised r²SCAN+U with U in eV of Eu 8.34, Mn 3.26, Mo 3.33, polymorph S1396, seeded moments: free atoms (some lines and columns)
Crystal: 60 atoms, lattice volume = 762.506 Å³
Starting moments: Σ|m| = 43 μB on 15 of 60 sites
SCF iter   1: F=-191748.422144 eV  dr2=4.35e2  M=33.000 μB ∫|m|=36.363 μB
SCF iter   2: F=-192054.677179 eV  dr2=5.38e1  M=43.000 μB ∫|m|=44.803 μB
SCF iter  38: F=-192089.756457 eV  dr2=1.20e-3  M=43.000 μB ∫|m|=44.552 μB
SCF iter  75: F=-192089.767698 eV  dr2=1.30e-5  M=43.000 μB ∫|m|=44.526 μB
SCF converged after 75 iterations
Magnetization: 43.0000 μB (297.0000 up, 254.0000 down)
Absolute magnetization: 44.5747 μB (∫|ρ↑−ρ↓|, with the PAW one-centre terms)
E sigma→0 (E₀):  -192089.765320 eV

Our DFT code, spin-polarised r²SCAN+U with U in eV of Eu 8.34, Mn 3.26, Mo 3.33, polymorph S1396, seeded moments: nominal charges (some lines and columns)
Crystal: 60 atoms, lattice volume = 762.506 Å³
Starting moments: Σ|m| = 40.85 μB on 15 of 60 sites
SCF iter   1: dr2=4.60e2  M=33.000 μB ∫|m|=34.776 μB
SCF iter   2: dr2=5.82e1  M=43.000 μB ∫|m|=43.505 μB
SCF iter  10: F=-192088.454483 eV  dr2=2.74e-1  M=43.000 μB ∫|m|=44.277 μB
SCF iter  18: F=-192089.896511 eV  dr2=1.08e-6  M=43.000 μB ∫|m|=44.114 μB
SCF converged after 18 iterations
Magnetization: 43.0000 μB (297.0000 up, 254.0000 down)
Absolute magnetization: 44.1684 μB (∫|ρ↑−ρ↓|, with the PAW one-centre terms)
E sigma→0 (E₀):  -192089.896511 eV

Our DFT code, spin-polarised r²SCAN+U with U in eV of Eu 8.34, Mn 3.26, Mo 3.33, polymorph S1396, seeded moments: last state (some lines and columns)
Crystal: 60 atoms, lattice volume = 762.506 Å³
Starting moments: Σ|m| = 41.24 μB on 15 of 60 sites
SCF iter   1: dr2=4.44e2  M=33.000 μB ∫|m|=35.274 μB
SCF iter   2: dr2=6.62e1  M=43.000 μB ∫|m|=43.860 μB
SCF iter   9: dr2=6.65e-2  M=43.000 μB ∫|m|=44.221 μB
SCF iter  16: F=-192089.927998 eV  dr2=2.04e-6  M=43.000 μB ∫|m|=44.193 μB
SCF converged after 16 iterations
Magnetization: 43.0000 μB (297.0000 up, 254.0000 down)
Absolute magnetization: 44.2566 μB (∫|ρ↑−ρ↓|, with the PAW one-centre terms)
E sigma→0 (E₀):  -192089.927998 eV

Our DFT code, spin-polarised r²SCAN+U with U in eV of Eu 6.51, Mn 4.2, Mo 3.52, polymorph S414, seeded moments: free atoms (some lines and columns)
Crystal: 60 atoms, lattice volume = 795.818 Å³
Starting moments: Σ|m| = 43 μB on 15 of 60 sites
SCF iter   1: F=-191023.520755 eV  dr2=1.15e3  M=18.402 μB ∫|m|=23.929 μB
SCF iter   2: F=-190953.698289 eV  dr2=1.00e3  M=21.345 μB ∫|m|=26.866 μB
SCF iter  20: F=-191522.392144 eV  dr2=6.02e2  M=19.000 μB ∫|m|=22.211 μB
SCF iter  39: F=-192075.141741 eV  dr2=1.64e-5  M=13.000 μB ∫|m|=25.059 μB
SCF converged after 39 iterations
Magnetization: 13.0000 μB (282.0000 up, 269.0000 down)
Absolute magnetization: 27.1674 μB (∫|ρ↑−ρ↓|, with the PAW one-centre terms)
E sigma→0 (E₀):  -192075.141741 eV

Our DFT code, spin-polarised r²SCAN+U with U in eV of Eu 6.51, Mn 4.2, Mo 3.52, polymorph S414, seeded moments: nominal charges (some lines and columns)
Crystal: 60 atoms, lattice volume = 795.818 Å³
Starting moments: Σ|m| = 40.85 μB on 15 of 60 sites
SCF iter   1: dr2=1.12e3  M=21.408 μB ∫|m|=24.543 μB
SCF iter   2: dr2=1.15e3  M=21.216 μB ∫|m|=24.687 μB
SCF iter  16: F=-190901.857858 eV  dr2=1.05e3  M=18.989 μB ∫|m|=23.184 μB
SCF iter  31: F=-192075.218227 eV  dr2=1.58e-7  M=11.000 μB ∫|m|=25.550 μB
SCF converged after 31 iterations
Magnetization: 11.0000 μB (281.0000 up, 270.0000 down)
Absolute magnetization: 26.6661 μB (∫|ρ↑−ρ↓|, with the PAW one-centre terms)
E sigma→0 (E₀):  -192075.218227 eV

Our DFT code, spin-polarised r²SCAN+U with U in eV of Eu 6.51, Mn 4.2, Mo 3.52, polymorph S414, seeded moments: last state (some lines and columns)
Crystal: 60 atoms, lattice volume = 795.818 Å³
Starting moments: Σ|m| = 27.79 μB on 15 of 60 sites
SCF iter   1: dr2=1.15e3  M=10.766 μB ∫|m|=15.304 μB
SCF iter   2: dr2=1.90e2  M=23.300 μB ∫|m|=26.519 μB
SCF iter  27: F=-192077.632508 eV  dr2=7.12e-4  M=21.000 μB ∫|m|=28.705 μB
SCF iter  53: F=-192077.651254 eV  dr2=1.75e-6  M=21.000 μB ∫|m|=29.225 μB
SCF converged after 53 iterations
Magnetization: 21.0000 μB (286.0000 up, 265.0000 down)
Absolute magnetization: 29.3852 μB (∫|ρ↑−ρ↓|, with the PAW one-centre terms)
E sigma→0 (E₀):  -192077.651254 eV

Our DFT code, spin-polarised r²SCAN+U with U in eV of Eu 6.5, Mn 4.12, Mo 3.61, polymorph S467, seeded moments: free atoms (some lines and columns)
Crystal: 60 atoms, lattice volume = 781.031 Å³
Starting moments: Σ|m| = 43 μB on 15 of 60 sites
SCF iter   1: F=-191305.700132 eV  dr2=8.70e2  M=19.870 μB ∫|m|=25.852 μB
SCF iter   2: F=-191039.894814 eV  dr2=9.39e2  M=22.003 μB ∫|m|=28.109 μB
SCF iter  19: F=-190834.538418 eV  dr2=1.32e3  M=13.391 μB ∫|m|=15.601 μB
SCF iter  37: F=-192074.400468 eV  dr2=2.14e-6  M=19.000 μB ∫|m|=29.272 μB
SCF converged after 37 iterations
Magnetization: 19.0000 μB (285.0000 up, 266.0000 down)
Absolute magnetization: 30.3569 μB (∫|ρ↑−ρ↓|, with the PAW one-centre terms)
E sigma→0 (E₀):  -192074.396865 eV

Our DFT code, spin-polarised r²SCAN+U with U in eV of Eu 6.5, Mn 4.12, Mo 3.61, polymorph S467, seeded moments: nominal charges (some lines and columns)
Crystal: 60 atoms, lattice volume = 781.031 Å³
Starting moments: Σ|m| = 40.85 μB on 15 of 60 sites
SCF iter   1: dr2=6.54e2  M=26.225 μB ∫|m|=30.463 μB
SCF iter   2: dr2=1.69e2  M=34.159 μB ∫|m|=37.613 μB
SCF iter  15: F=-192068.361069 eV  dr2=5.97e0  M=32.455 μB ∫|m|=34.619 μB
SCF iter  28: F=-192076.997259 eV  dr2=1.67e-5  M=25.000 μB ∫|m|=34.604 μB
SCF converged after 28 iterations
Magnetization: 25.0000 μB (288.0000 up, 263.0000 down)
Absolute magnetization: 34.7125 μB (∫|ρ↑−ρ↓|, with the PAW one-centre terms)
E sigma→0 (E₀):  -192076.994217 eV

Our DFT code, spin-polarised r²SCAN+U with U in eV of Eu 6.5, Mn 4.12, Mo 3.61, polymorph S467, seeded moments: last state (some lines and columns)
Crystal: 60 atoms, lattice volume = 781.031 Å³
Starting moments: Σ|m| = 32.88 μB on 15 of 60 sites
SCF iter   1: dr2=8.70e2  M=19.154 μB ∫|m|=21.816 μB
SCF iter   2: dr2=9.61e2  M=21.204 μB ∫|m|=24.184 μB
SCF iter  11: F=-192074.076930 eV  dr2=2.05e0  M=28.234 μB ∫|m|=31.416 μB
SCF iter  21: F=-192076.436722 eV  dr2=1.15e-6  M=27.000 μB ∫|m|=35.177 μB
SCF converged after 21 iterations
Magnetization: 27.0000 μB (289.0000 up, 262.0000 down)
Absolute magnetization: 35.2844 μB (∫|ρ↑−ρ↓|, with the PAW one-centre terms)
E sigma→0 (E₀):  -192076.433694 eV
